# HSE06 under pressure for F1-1: Mg5Zn4O2F14

Its self-consistent runs, the preliminary ones and those for corrections included. Energies and band edges depend on the cutoff and k-points, and different programs and functionals share no zero. A gap that is reported also takes in k-points off these meshes
| Program | Functional | Cutoff (eV) | Cell | Å³/atom | k-points | Energy (eV) | Band edges on its mesh (eV) | Pressure (GPa) | Largest force (eV/Å) |
| --- | --- | --- | --- | --- | --- | --- | --- | --- | --- |
| Our DFT code | r2scan+rvv10 | 500 | Mg5Zn4O2F14 | 11.143 | 48 | −35429.72525 | 4.7968 7.3642 | 0.366 | 0.0010 |
| Our DFT code | r2scan+rvv10 | 500 | Mg5Zn4O2F14 | 11.255 | 48 | −35429.71755 | 4.6716 7.1996 | −0.674 | 0.0015 |
| Our DFT code | r2scan+rvv10 | 500 | Mg5Zn4O2F14 | 11.255 | 48 | −35429.71935 | 4.6853 7.2295 | −0.576 | 0.0010 |
| Our DFT code | r2scan+rvv10 | 500 | Mg5Zn4O2F14 | 11.255 | 48 | −35429.71665 | 4.6496 7.2278 | −0.751 | 0.0007 |
| Our DFT code | r2scan+rvv10 | 500 | Mg5Zn4O2F14 | 11.143 | 48 | −35429.71772 | 4.7853 7.3516 | 0.337 | 0.0013 |
| Our DFT code | r2scan+rvv10 | 500 | Mg5Zn4O2F14 | 10.922 | 48 | −35429.67698 | 5.0498 7.6548 | 2.505 | 0.0015 |
| Our DFT code | r2scan+rvv10 | 500 | Mg5Zn4O2F14 | 11.368 | 48 | −35429.70206 | 4.5505 7.0800 | −1.617 | 0.0012 |
| Our DFT code | hse06 | 500 | Mg5Zn4O2F14 | 11.143 | 21 | −35374.91246 | 3.7689 7.7636 |  |  |
| Our DFT code | r2scan+rvv10 | 500 | Mg5Zn4O2F14 | 10.922 | 21 | −35429.67694 | 5.0501 7.6549 |  |  |
| Our DFT code | r2scan+rvv10 | 500 | Mg5Zn4O2F14 | 11.143 | 21 | −35429.72510 | 4.7970 7.3643 |  |  |
| Our DFT code | r2scan+rvv10 | 500 | Mg5Zn4O2F14 | 11.368 | 21 | −35429.70199 | 4.5508 7.0802 |  |  |
| Our DFT code | hse06 | 500 | Mg5Zn4O2F14 | 10.922 | 21 | −35374.77176 | 4.0470 8.1126 |  |  |
| Our DFT code | hse06 | 500 | Mg5Zn4O2F14 | 11.143 | 21 | −35374.91288 | 3.8052 7.8223 |  |  |
| Our DFT code | hse06 | 500 | Mg5Zn4O2F14 | 11.368 | 21 | −35374.98158 | 3.5707 7.5382 |  |  |
